# More states and competing phases in DFT: BaSrV3PbO9

DFT here is VASP in r²SCAN+rVV10.

Sr2V2O7, as DFT relaxed it:
P-1; a 6.992, b 7.039, c 12.937, α 99.4, β 93.7, γ 90.9
Sr 2i 0.756 0.263 0.345
Sr 2i 0.076 0.340 0.844
Sr 2i 0.672 0.713 0.859
Sr 2i 0.633 0.127 0.639
V 2i 0.836 0.803 0.411
V 2i 0.843 0.182 0.083
V 2i 0.553 0.197 0.888
V 2i 0.778 0.600 0.608
O 2i 0.680 0.395 0.540
O 2i 0.923 0.561 0.710
O 2i 0.695 0.060 0.970
O 2i 0.452 0.032 0.791
O 2i 0.991 0.673 0.956
O 2i 0.609 0.751 0.659
O 2i 0.304 0.363 0.667
O 2i 0.044 0.967 0.848
O 2i 0.007 0.876 0.340
O 2i 0.303 0.661 0.170
O 2i 0.930 0.713 0.527
O 2i 0.309 0.009 0.552
O 2i 0.616 0.679 0.047
O 2i 0.700 0.329 0.160
Sr has 8 or 9 O at 2.48–2.96 Å; V has 4 O at 1.66–1.82 Å.

The relaxation of Sr2V2O7 on the coarser k-mesh, printed by the script:
step   energy/eV  volume/Å³  force/(eV/Å)  pressure/GPa  cycles
   1  -579.45629    655.478         0.526        -3.792      10
   2  -579.58646    642.442        0.5174        -3.043      14
   3  -579.71521    624.974        0.1952         0.011      13
   4  -579.73064    625.305        0.1056         0.383      20
   5  -579.74206    627.435        0.0662        -0.081      18
   6  -579.74442     626.64        0.0244        -0.073      19

VASP's OSZICAR for Sr2V2O7, on the final 4×4×2 k-mesh:
       N       E                     dE             d eps       ncg     rms          rms(c)
DAV:   1    -0.582518812706E+03   -0.58252E+03   -0.11882E+01 16594   0.389E+01    0.255E+01
DAV:   2    -0.582595793246E+03   -0.76981E-01   -0.94422E+00 16656   0.535E+01    0.193E+01
DAV:   3    -0.580147287098E+03    0.24485E+01   -0.36278E+00 16080   0.429E+01    0.101E+01
DAV:   4    -0.579746593689E+03    0.40069E+00   -0.42819E-01 16488   0.110E+01    0.735E-01
DAV:   5    -0.579750978521E+03   -0.43848E-02   -0.61498E-02 16680   0.224E+00    0.390E-01
DAV:   6    -0.579750935535E+03    0.42986E-04   -0.86485E-03 17384   0.103E+00    0.277E-01
DAV:   7    -0.579750397889E+03    0.53765E-03   -0.25885E-03 17504   0.622E-01    0.155E-01
DAV:   8    -0.579750351098E+03    0.46791E-04   -0.46180E-04 16688   0.169E-01    0.912E-02
DAV:   9    -0.579750335987E+03    0.15111E-04   -0.13899E-04 13136   0.714E-02    0.416E-02
DAV:  10    -0.579750338373E+03   -0.23864E-05   -0.12383E-05  7600   0.555E-02
   1 F= -.57975034E+03 E0= -.57975034E+03  d E =-.249731E-55

Ba2V2O7, as DFT relaxed it:
P-1; a 7.258, b 7.265, c 13.532, α 80.4, β 87.4, γ 89.9
Ba 2i 0.588 0.328 0.158
Ba 2i 0.171 0.713 0.144
Ba 2i 0.272 0.255 0.657
Ba 2i 0.860 0.869 0.643
V 2i 0.343 0.190 0.916
V 2i 0.064 0.196 0.105
V 2i 0.328 0.803 0.587
V 2i 0.268 0.596 0.399
O 2i 0.798 0.670 0.837
O 2i 0.800 0.929 0.978
O 2i 0.548 0.948 0.155
O 2i 0.184 0.983 0.551
O 2i 0.404 0.548 0.301
O 2i 0.822 0.600 0.536
O 2i 0.201 0.646 0.666
O 2i 0.791 0.661 0.158
O 2i 0.970 0.033 0.196
O 2i 0.509 0.114 0.347
O 2i 0.895 0.257 0.653
O 2i 0.587 0.290 0.523
O 2i 0.505 0.325 0.956
O 2i 0.898 0.321 0.045
Ba has 8 to 10 O at 2.64–3.12 Å; V has 4 O at 1.66–1.82 Å.

The relaxation of Ba2V2O7 on the coarser k-mesh, printed by the script:
step   energy/eV  volume/Å³  force/(eV/Å)  pressure/GPa  cycles
   1  -642.41547    740.775        0.5733        -3.399      10
   2  -642.56824    726.042        0.6013          -2.9      13
   3  -642.73117    704.907        0.2342        -0.394      12
   4  -642.74147    700.888        0.1055         0.377      13
   5  -642.76355    703.553        0.0714         0.012      13
   6  -642.76487     703.22        0.0426        -0.068      13
   7  -642.76648    702.858        0.0155         0.009      13

VASP's OSZICAR for Ba2V2O7, on the final 3×3×2 k-mesh:
       N       E                     dE             d eps       ncg     rms          rms(c)
DAV:   1    -0.649359851963E+03   -0.64936E+03   -0.19983E+01  8376   0.539E+01    0.177E+01
DAV:   2    -0.648202015964E+03    0.11578E+01   -0.25523E+01  8496   0.731E+01    0.203E+01
DAV:   3    -0.642704490271E+03    0.54975E+01   -0.69105E+00  7504   0.534E+01    0.251E+00
DAV:   4    -0.642800257650E+03   -0.95767E-01   -0.15368E+00  8856   0.840E+00    0.166E+00
DAV:   5    -0.642771812613E+03    0.28445E-01   -0.97397E-02  8648   0.327E+00    0.703E-01
DAV:   6    -0.642777461255E+03   -0.56486E-02   -0.34207E-02  8632   0.179E+00    0.681E-01
DAV:   7    -0.642774473257E+03    0.29880E-02   -0.86140E-03  8008   0.138E+00    0.451E-01
DAV:   8    -0.642773280713E+03    0.11925E-02   -0.26529E-03  8688   0.547E-01    0.229E-01
DAV:   9    -0.642773243824E+03    0.36889E-04   -0.82098E-04  8392   0.200E-01    0.919E-02
DAV:  10    -0.642773225515E+03    0.18309E-04   -0.72349E-05  5328   0.944E-02    0.643E-02
DAV:  11    -0.642773210032E+03    0.15483E-04   -0.19966E-05  3872   0.648E-02    0.478E-02
DAV:  12    -0.642773198853E+03    0.11179E-04   -0.10835E-04  5832   0.849E-02
   1 F= -.64277320E+03 E0= -.64277320E+03  d E =-.400625E-45

Ba2SrV2O8, as DFT relaxed it:
R3m; a 5.691, b 5.691, c 20.888, α 90.0, β 90.0, γ 120.0
Ba 3a 0.000 0.000 0.204
Ba 3a 0.000 0.000 0.000
Sr 3a 0.667 0.333 0.128
V 3a 0.333 0.667 0.259
V 3a 0.333 0.667 0.075
O 3a 0.667 0.333 0.007
O 3a 0.000 0.000 0.328
O 9b 0.008 0.504 0.230
O 9b 0.660 0.830 0.103
Ba has 6 or 10 O at 2.57–2.90 Å; Sr has 10 O at 2.52–2.90 Å; V has 4 O at 1.69–1.71 Å.

The relaxation of Ba2SrV2O8 on the coarser k-mesh, printed by the script:
step   energy/eV  volume/Å³  force/(eV/Å)  pressure/GPa  cycles
   1  -193.38816    199.247        0.4237        -2.411      12
   2  -193.42439    195.309        0.0418        -0.029      14
   3   -193.4245    195.327        0.0127         0.003      17

VASP's OSZICAR for Ba2SrV2O8, on the final 5×5×4 k-mesh:
       N       E                     dE             d eps       ncg     rms          rms(c)
DAV:   1    -0.211812400454E+03   -0.21181E+03   -0.43082E+01  8456   0.183E+02    0.239E+01
DAV:   2    -0.195415143334E+03    0.16397E+02   -0.37001E+01  8296   0.123E+02    0.149E+01
DAV:   3    -0.193978995413E+03    0.14361E+01   -0.11230E+01  8784   0.876E+01    0.643E+00
DAV:   4    -0.193440617160E+03    0.53838E+00   -0.14367E+00  8952   0.193E+01    0.310E+00
DAV:   5    -0.193442662953E+03   -0.20458E-02   -0.34203E-01  8928   0.106E+01    0.146E+00
DAV:   6    -0.193425880158E+03    0.16783E-01   -0.50409E-02  8456   0.488E+00    0.648E-01
DAV:   7    -0.193433216766E+03   -0.73366E-02   -0.27446E-02  8656   0.412E+00    0.748E-01
DAV:   8    -0.193424453966E+03    0.87628E-02   -0.97685E-03  8672   0.256E+00    0.828E-02
DAV:   9    -0.193424641522E+03   -0.18756E-03   -0.15913E-03  8544   0.365E-01    0.826E-02
DAV:  10    -0.193424628049E+03    0.13473E-04   -0.20070E-04  9192   0.156E-01    0.543E-02
DAV:  11    -0.193424614505E+03    0.13544E-04   -0.37675E-05  7176   0.106E-01    0.173E-02
DAV:  12    -0.193424613692E+03    0.81264E-06   -0.91810E-06  5416   0.346E-02
   1 F= -.19342461E+03 E0= -.19342461E+03  d E =-.640315E-23

SrV3O7, as DFT relaxed it:
Pmmn (origin choice 1); a 5.267, b 10.466, c 5.210, α 90.0, β 90.0, γ 90.0
Sr 2b 0.000 0.500 0.855
V 2a 0.500 0.500 0.396
V 4e 0.000 0.736 0.372
O 8g 0.764 0.871 0.470
O 2a 0.000 0.000 0.916
O 4e 0.500 0.208 0.933
Sr has 8 O at 2.44–2.89 Å; V has 5 O at 1.62–1.97 Å, not counting any longer bonds.

The relaxation of SrV3O7 on the coarser k-mesh, printed by the script:
step   energy/eV  volume/Å³  force/(eV/Å)  pressure/GPa  cycles
   1  -277.66077    308.663        0.7453        -2.619      24
   2  -277.73672    302.512        0.7101        -1.705      16
   3   -277.8042    297.716        0.5195        -1.096      14
   4   -277.8442    293.208        0.2848        -0.572      14
   5  -277.86367    288.771        0.0752        -0.182      14
   6  -277.86516    287.776        0.0168         0.027      13
   7  -277.86471    286.494        0.0487         0.149      13
   8  -277.86493    287.201        0.0131         0.012      15

VASP's OSZICAR for SrV3O7, on the final 5×5×3 k-mesh:
       N       E                     dE             d eps       ncg     rms          rms(c)
DAV:   1     0.481158689503E+04    0.48116E+04   -0.85565E+04  9464   0.207E+03
DAV:   2     0.746133820019E+03   -0.40655E+04   -0.39105E+04 13264   0.126E+03
DAV:   3    -0.197928541542E+03   -0.94406E+03   -0.87756E+03 16624   0.736E+02
DAV:   4    -0.391782085802E+03   -0.19385E+03   -0.18681E+03 16840   0.384E+02
DAV:   5    -0.417603473376E+03   -0.25821E+02   -0.25286E+02 16496   0.129E+02
DAV:   6    -0.421826124343E+03   -0.42227E+01   -0.41165E+01 16776   0.372E+01    0.583E+01
DAV:   7    -0.279117302574E+03    0.14271E+03   -0.12738E+02 15536   0.116E+02    0.283E+01
DAV:   8    -0.277348211139E+03    0.17691E+01   -0.93836E+01 16128   0.815E+01    0.265E+01
DAV:   9    -0.277563775627E+03   -0.21556E+00   -0.13233E+01 15512   0.409E+01    0.227E+01
DAV:  10    -0.278580153242E+03   -0.10164E+01   -0.33266E+00 16848   0.154E+01    0.167E+01
DAV:  11    -0.277711852939E+03    0.86830E+00   -0.22575E+00 16048   0.278E+01    0.546E+00
DAV:  12    -0.277856389705E+03   -0.14454E+00   -0.60775E-01 16720   0.571E+00    0.245E+00
DAV:  13    -0.277854040864E+03    0.23488E-02   -0.27706E-01 16568   0.723E+00    0.166E+00
DAV:  14    -0.277861161988E+03   -0.71211E-02   -0.61241E-02 16864   0.156E+00    0.172E+00
DAV:  15    -0.277868784491E+03   -0.76225E-02   -0.22189E-02 15888   0.123E+00    0.965E-01
DAV:  16    -0.277864732751E+03    0.40517E-02   -0.16418E-02 16264   0.157E+00    0.300E-01
DAV:  17    -0.277865551597E+03   -0.81885E-03   -0.52965E-03 16712   0.516E-01    0.160E-01
DAV:  18    -0.277865756971E+03   -0.20537E-03   -0.80499E-04 15600   0.214E-01    0.159E-01
DAV:  19    -0.277865760472E+03   -0.35009E-05   -0.52455E-04 13992   0.190E-01    0.676E-02
DAV:  20    -0.277865765528E+03   -0.50562E-05   -0.10993E-04 10312   0.737E-02    0.311E-02
DAV:  21    -0.277865771624E+03   -0.60955E-05   -0.53829E-05  9152   0.737E-02
   1 F= -.27786577E+03 E0= -.27786577E+03  d E =-.474752E-18  mag=     6.0003

Ba2V3O9, as DFT relaxed it:
P1; a 7.057, b 7.405, c 9.206, α 103.9, β 102.4, γ 114.8
Ba 0.122 0.874 0.749
Ba 0.297 0.549 0.095
Ba 0.702 0.454 0.905
Ba 0.874 0.124 0.251
V 0.087 0.338 0.673
V 0.666 0.917 0.833
V 0.495 0.528 0.491
V 0.333 0.084 0.167
V 0.504 0.037 0.509
V 0.914 0.664 0.327
O 0.043 0.512 0.797
O 0.171 0.889 0.449
O 0.084 0.869 0.049
O 0.222 0.440 0.551
O 0.256 0.286 0.796
O 0.536 0.820 0.952
O 0.478 0.996 0.285
O 0.473 0.714 0.433
O 0.303 0.288 0.283
O 0.693 0.711 0.716
O 0.539 0.281 0.567
O 0.519 0.004 0.716
O 0.465 0.181 0.050
O 0.745 0.714 0.203
O 0.776 0.561 0.447
O 0.915 0.131 0.950
O 0.829 0.114 0.553
O 0.960 0.489 0.205
Ba has 8 or 9 O at 2.66–2.90 Å; V has 4 or 5 O at 1.64–2.03 Å, not counting any longer bonds.

The relaxation of Ba2V3O9 on the coarser k-mesh, printed by the script:
step   energy/eV  volume/Å³  force/(eV/Å)  pressure/GPa  cycles
   1  -392.23964    408.657        0.7112        -3.292       5
   2  -392.33347    400.528        0.6734          -1.8      12
   3   -392.4122    395.811        0.1916        -0.266      14
   4  -392.41456    395.246         0.066         0.212      12
   5  -392.41675    395.659        0.0117         0.019      14

VASP's OSZICAR for Ba2V3O9, on the final 4×4×3 k-mesh:
       N       E                     dE             d eps       ncg     rms          rms(c)
DAV:   1     0.560091743165E+04    0.56009E+04   -0.10195E+05 16456   0.204E+03
DAV:   2     0.106033444995E+04   -0.45406E+04   -0.42870E+04 25424   0.124E+03
DAV:   3    -0.207815123339E+03   -0.12681E+04   -0.11999E+04 30200   0.753E+02
DAV:   4    -0.508099955638E+03   -0.30028E+03   -0.28902E+03 30368   0.376E+02
DAV:   5    -0.555968894546E+03   -0.47869E+02   -0.46966E+02 30368   0.139E+02
DAV:   6    -0.564302707959E+03   -0.83338E+01   -0.81541E+01 30368   0.683E+01    0.641E+01
DAV:   7    -0.397945229892E+03    0.16636E+03   -0.12060E+02 27944   0.111E+02    0.347E+01
DAV:   8    -0.397830011705E+03    0.11522E+00   -0.20071E+02 29120   0.107E+02    0.379E+01
DAV:   9    -0.393048608802E+03    0.47814E+01   -0.48220E+01 27864   0.958E+01    0.277E+01
DAV:  10    -0.393006458868E+03    0.42150E-01   -0.52696E+00 30360   0.176E+01    0.268E+01
DAV:  11    -0.392510774391E+03    0.49568E+00   -0.86831E-01 29080   0.971E+00    0.270E+01
DAV:  12    -0.392727818980E+03   -0.21704E+00   -0.28894E-01 30032   0.579E+00    0.281E+01
DAV:  13    -0.398596686350E+03   -0.58689E+01   -0.35281E+01 29512   0.527E+01    0.283E+01
DAV:  14    -0.401779737370E+03   -0.31831E+01   -0.71934E+00 29072   0.286E+01    0.414E+01
DAV:  15    -0.393964130198E+03    0.78156E+01   -0.13777E+01 29280   0.302E+01    0.177E+01
DAV:  16    -0.393778142564E+03    0.18599E+00   -0.12942E+00 29772   0.991E+00    0.165E+01
DAV:  17    -0.392848439102E+03    0.92970E+00   -0.12835E+00 29568   0.823E+00    0.113E+01
DAV:  18    -0.392596115134E+03    0.25232E+00   -0.55708E-01 30356   0.547E+00    0.645E+00
DAV:  19    -0.392510585584E+03    0.85530E-01   -0.10236E-01 30032   0.273E+00    0.474E+00
DAV:  20    -0.392417032361E+03    0.93553E-01   -0.39592E-01 29326   0.495E+00    0.381E-01
DAV:  21    -0.392421630016E+03   -0.45977E-02   -0.45767E-02 30232   0.179E+00    0.350E-01
DAV:  22    -0.392422151496E+03   -0.52148E-03   -0.62747E-03 29838   0.588E-01    0.279E-01
DAV:  23    -0.392421937448E+03    0.21405E-03   -0.26245E-03 29344   0.466E-01    0.276E-01
DAV:  24    -0.392421880456E+03    0.56992E-04   -0.12475E-03 28520   0.467E-01    0.767E-02
DAV:  25    -0.392421877888E+03    0.25682E-05   -0.28756E-04 28792   0.160E-01    0.100E-01
DAV:  26    -0.392421867910E+03    0.99780E-05   -0.23105E-05 13200   0.106E-01    0.101E-01
DAV:  27    -0.392421866467E+03    0.14429E-05   -0.28306E-04 25176   0.103E-01    0.197E-02
DAV:  28    -0.392421871564E+03   -0.50967E-05   -0.17274E-05 14480   0.608E-02
   1 F= -.39242187E+03 E0= -.39242187E+03  d E =-.483423E-42  mag=     2.0000
